# The linear electro-optic effect: BeXe5Cl12, polymorph S42

The nominal charges in BeXe5Cl12 are Be +2, Xe +2 and Cl -1.

The modes are from r²SCAN+rVV10, and the response to a field from r²SCAN, in our DFT code.

A field changes the inverse of ε∞ by r times the field, which is the linear electro-optic effect. In a field too fast for the crystal to change its shape, r has two parts. The electrons' is −4d/n⁴ along a principal axis, from the second-harmonic tensor d that was calculated with the piezoelectricity. In pm/V, with the light's pairs xx, yy, zz, yz, xz and xy as rows and the field along x, y and z as columns, it is:

```
 0.146   0.241  -0.419
-0.489   0.469  -0.039
 0.468   0.012  -0.777
-0.160  -0.042  -0.028
-0.462  -0.187   0.422
 0.223  -0.467  -0.134
```

The ions' part comes from modes that both carry a dipole p and have a Raman tensor R. A field E moves the mode by p·E/ω², which changes ε∞ by 4πR/V times that. The dipoles and tensors are those calculated for the infrared and Raman spectra. Each mode gives the following to r₂₂, the largest entry of the whole, and to its own largest entry, in pm/V:

| cm⁻¹ | Symmetry | Size of p (e/√amu) | Size of R (Å²/√amu) | To r₂₂ | Its largest |
| --- | --- | --- | --- | --- | --- |
| 12.9 | A | 0.0077 | 0.530 | 0.0390 | 0.5937 |
| 13.8 | A | 0.0104 | 0.627 | -0.0867 | 0.6602 |
| 16.7 | A | 0.0161 | 0.334 | -0.0189 | 0.4063 |
| 18.4 | A | 0.0147 | 0.276 | 0.0114 | 0.3125 |
| 19.4 | A | 0.0066 | 0.539 | -0.0087 | 0.1568 |
| 19.9 | A | 0.0065 | 0.451 | 0.0633 | 0.1332 |
| 22.0 | A | 0.0088 | 0.414 | 0.0026 | 0.1263 |
| 23.4 | A | 0.0036 | 0.354 | 0.0141 | 0.0403 |
| 23.9 | A | 0.0009 | 0.540 | 0.0069 | 0.0128 |
| 24.5 | A | 0.0095 | 0.368 | 0.0110 | 0.0980 |
| 25.2 | A | 0.0108 | 0.477 | 0.0705 | 0.1392 |
| 25.7 | A | 0.0199 | 0.302 | 0.1017 | 0.1706 |
| 26.4 | A | 0.0112 | 0.330 | -0.0013 | 0.1201 |
| 27.6 | A | 0.0237 | 0.289 | -0.0452 | 0.1412 |
| 29.5 | A | 0.0097 | 0.252 | -0.0024 | 0.0438 |
| 30.3 | A | 0.0184 | 0.464 | 0.0662 | 0.2281 |
| 30.8 | A | 0.0081 | 0.335 | 0.0201 | 0.0486 |
| 31.4 | A | 0.0168 | 0.346 | -0.0413 | 0.1017 |
| 32.0 | A | 0.0209 | 0.548 | -0.0079 | 0.2400 |
| 33.0 | A | 0.0103 | 0.472 | 0.0589 | 0.0777 |
| 34.2 | A | 0.0108 | 0.327 | -0.0070 | 0.0639 |
| 34.5 | A | 0.0216 | 0.310 | 0.0238 | 0.0935 |
| 35.9 | A | 0.0184 | 0.502 | 0.0691 | 0.1168 |
| 37.0 | A | 0.0198 | 0.288 | -0.0619 | 0.0778 |
| 37.8 | A | 0.0080 | 0.589 | -0.0295 | 0.0755 |
| 38.9 | A | 0.0106 | 0.632 | -0.0121 | 0.0551 |
| 39.4 | A | 0.0328 | 0.519 | 0.1217 | 0.2349 |
| 40.4 | A | 0.0146 | 0.734 | 0.0229 | 0.1048 |
| 41.8 | A | 0.0233 | 0.607 | -0.0832 | 0.1702 |
| 42.6 | A | 0.0327 | 0.508 | 0.1724 | 0.1724 |
| 43.2 | A | 0.0245 | 0.614 | -0.0607 | 0.1350 |
| 44.3 | A | 0.0207 | 0.686 | 0.0526 | 0.1281 |
| 45.1 | A | 0.0359 | 0.611 | 0.1528 | 0.2146 |
| 46.8 | A | 0.0261 | 0.485 | -0.0019 | 0.0589 |
| 47.4 | A | 0.0189 | 0.657 | 0.0346 | 0.1173 |
| 47.6 | A | 0.0277 | 0.272 | 0.0524 | 0.0524 |
| 48.7 | A | 0.0160 | 0.548 | 0.0213 | 0.0555 |
| 49.1 | A | 0.0246 | 0.637 | -0.0449 | 0.1114 |
| 50.2 | A | 0.0177 | 0.703 | -0.0108 | 0.0734 |
| 50.7 | A | 0.0447 | 0.731 | -0.0133 | 0.2672 |
| 51.9 | A | 0.0148 | 0.747 | 0.0266 | 0.0731 |
| 53.2 | A | 0.0260 | 0.659 | 0.0669 | 0.0961 |
| 54.3 | A | 0.0337 | 0.520 | -0.0343 | 0.0838 |
| 56.1 | A | 0.0442 | 0.982 | 0.4833 | 0.4833 |
| 56.7 | A | 0.0379 | 0.756 | 0.0166 | 0.1440 |
| 58.1 | A | 0.0178 | 0.833 | -0.0695 | 0.0800 |
| 59.2 | A | 0.0766 | 0.761 | 0.4332 | 0.4332 |
| 60.0 | A | 0.0348 | 0.724 | 0.0638 | 0.0877 |
| 60.8 | A | 0.0567 | 1.515 | 0.1913 | 0.4157 |
| 62.0 | A | 0.0189 | 0.964 | 0.0388 | 0.0821 |
| 62.9 | A | 0.0307 | 0.694 | 0.0948 | 0.1223 |
| 63.1 | A | 0.0144 | 0.598 | 0.0014 | 0.0322 |
| 65.3 | A | 0.0392 | 0.539 | 0.0133 | 0.0938 |
| 66.1 | A | 0.0397 | 0.880 | 0.0006 | 0.1514 |
| 66.9 | A | 0.0233 | 1.012 | -0.0341 | 0.1153 |
| 68.2 | A | 0.0733 | 0.732 | -0.0176 | 0.3241 |
| 70.8 | A | 0.0386 | 0.701 | -0.0015 | 0.1496 |
| 72.7 | A | 0.0535 | 0.448 | 0.0881 | 0.1316 |
| 73.4 | A | 0.0257 | 0.613 | -0.0248 | 0.0388 |
| 74.5 | A | 0.0610 | 1.163 | 0.0000 | 0.1946 |
| 75.8 | A | 0.0861 | 0.868 | 0.1989 | 0.2888 |
| 76.5 | A | 0.0292 | 1.117 | -0.0558 | 0.0817 |
| 76.9 | A | 0.0596 | 0.887 | -0.0155 | 0.1851 |
| 80.1 | A | 0.0629 | 0.633 | 0.0000 | 0.1120 |
| 80.8 | A | 0.0210 | 0.763 | -0.0122 | 0.0533 |
| 83.1 | A | 0.0231 | 1.279 | 0.0415 | 0.0621 |
| 83.7 | A | 0.0196 | 0.539 | 0.0000 | 0.0206 |
| 89.1 | A | 0.0885 | 0.537 | -0.0196 | 0.1276 |
| 92.6 | A | 0.0520 | 1.241 | -0.0379 | 0.1165 |
| 93.2 | A | 0.0413 | 0.345 | 0.0334 | 0.0334 |
| 96.5 | A | 0.0405 | 1.318 | 0.0225 | 0.0901 |
| 97.8 | A | 0.0110 | 1.394 | -0.0192 | 0.0192 |
| 99.4 | A | 0.0391 | 0.355 | -0.0018 | 0.0304 |
| 99.8 | A | 0.0416 | 0.813 | 0.0067 | 0.0695 |
| 100.8 | A | 0.1063 | 1.339 | -0.1728 | 0.2468 |
| 104.2 | A | 0.0229 | 0.635 | 0.0002 | 0.0220 |
| 110.5 | A | 0.0328 | 1.087 | 0.0192 | 0.0396 |
| 112.0 | A | 0.0538 | 1.052 | 0.0134 | 0.0715 |
| 115.1 | A | 0.0422 | 2.053 | -0.0151 | 0.1211 |
| 116.5 | A | 0.0571 | 0.920 | 0.0033 | 0.0719 |
| 125.1 | A | 0.1117 | 1.898 | 0.1594 | 0.1861 |
| 141.4 | A | 0.0045 | 0.750 | 0.0005 | 0.0042 |
| 166.9 | A | 0.0215 | 0.218 | -0.0035 | 0.0035 |
| 168.3 | A | 0.0254 | 0.195 | -0.0015 | 0.0027 |
| 173.0 | A | 0.0136 | 0.521 | 0.0027 | 0.0033 |
| 175.4 | A | 0.0068 | 0.423 | -0.0001 | 0.0021 |
| 281.7 | A | 0.0180 | 0.210 | 0.0009 | 0.0009 |
| 286.5 | A | 0.0165 | 0.603 | 0.0032 | 0.0032 |
| 336.1 | A | 0.0214 | 1.639 | 0.0026 | 0.0080 |
| 420.5 | A | 0.1116 | 0.641 | 0.0014 | 0.0078 |
| 426.4 | A | 0.0367 | 0.744 | 0.0007 | 0.0025 |
| 488.2 | A | 0.1799 | 11.830 | 0.0910 | 0.1516 |
| 490.9 | A | 1.1306 | 0.712 | 0.0005 | 0.0770 |
| 495.6 | A | 0.1603 | 9.442 | -0.0452 | 0.0888 |
| 499.9 | A | 0.0622 | 11.324 | -0.0454 | 0.0454 |
| 500.8 | A | 0.0320 | 13.634 | -0.0041 | 0.0199 |
| 505.0 | A | 0.0677 | 8.936 | 0.0151 | 0.0308 |
| 506.8 | A | 0.1405 | 13.007 | 0.0490 | 0.0903 |
| 515.9 | A | 0.0452 | 8.560 | 0.0196 | 0.0196 |
| 524.0 | A | 0.0874 | 9.084 | -0.0045 | 0.0356 |
| 533.7 | A | 0.0298 | 7.455 | 0.0003 | 0.0179 |
| 533.9 | A | 0.0170 | 3.463 | 0.0008 | 0.0026 |
| 616.1 | A | 0.6901 | 0.385 | 0.0116 | 0.0156 |
| 622.6 | A | 0.6412 | 0.767 | 0.0071 | 0.0256 |
| 701.1 | A | 0.0153 | 0.816 | 0.0001 | 0.0005 |

Together with the electrons' part, the tensor at zero strain is:

```
-1.702   1.536  -1.408
-2.188   2.709  -0.281
 1.254   0.195  -1.942
 0.168   0.462  -0.277
-1.418  -0.688   1.249
-0.395  -2.453  -0.722
```

So r₂₂ is 0.469 from the electrons plus 2.240 from the ions, or 2.709 pm/V. The estimate for d gives an error under 0.001, an error of 0.241 Å² in each atom's Raman slopes 0.128, the tests of the frequencies 0.000 and the error of ε∞ 0.003, which is 0.128 in quadrature. A slow field also strains the crystal, which adds a part that isn't included. The light's frequency is taken as zero.

The error bars are numerical, and rounded up. They leave out the functional's own error, which is usually the larger, and all effects of temperature.
